# A search under pressure: Be6Si2SeCl24

DFT here is VASP in r²SCAN+rVV10.

S1 at 8.5 GPa, as DFT relaxed it:
P1; a 5.618, b 10.390, c 10.947, α 74.8, β 78.5, γ 80.3
Be 0.226 0.965 0.031
Be 0.743 0.448 0.559
Be 0.561 0.618 0.386
Be 0.696 0.122 0.008
Be 0.933 0.265 0.724
Be 0.396 0.781 0.209
Si 0.230 0.467 0.043
Si 0.900 0.791 0.711
Se 0.257 0.123 0.354
Cl 0.916 0.955 0.980
Cl 0.791 0.454 0.370
Cl 0.064 0.305 0.146
Cl 0.383 0.127 0.945
Cl 0.994 0.628 0.069
Cl 0.666 0.123 0.189
Cl 0.540 0.462 0.107
Cl 0.156 0.943 0.227
Cl 0.253 0.620 0.321
Cl 0.153 0.115 0.697
Cl 0.432 0.960 0.482
Cl 0.697 0.783 0.277
Cl 0.885 0.123 0.454
Cl 0.964 0.788 0.525
Cl 0.355 0.288 0.407
Cl 0.508 0.614 0.570
Cl 0.606 0.284 0.661
Cl 0.451 0.796 0.023
Cl 0.749 0.626 0.816
Cl 0.053 0.444 0.618
Cl 0.668 0.954 0.733
Cl 0.298 0.458 0.860
Cl 0.216 0.790 0.769
Cl 0.842 0.287 0.905
Be has 4 Cl at 1.87–2.06 Å; Si has 4 Cl at 1.99–2.03 Å; Se has 3 Cl at 2.13–2.15 Å (and the next at 2.62).

VASP's OSZICAR for S1 at 8.5 GPa, and the stress from its OUTCAR, to which the script adds a correction for the finite basis (the Pulay stress):
       N       E                     dE             d eps       ncg     rms          rms(c)
DAV:   1    -0.238967424649E+03   -0.23897E+03   -0.59726E+00  5560   0.888E+00    0.494E+00
DAV:   2    -0.238948784219E+03    0.18640E-01   -0.18768E-01  6360   0.128E+00    0.307E+00
DAV:   3    -0.238944046043E+03    0.47382E-02   -0.62264E-02  6144   0.826E-01    0.631E-01
DAV:   4    -0.238945856853E+03   -0.18108E-02   -0.20752E-02  6352   0.390E-01    0.275E-01
DAV:   5    -0.238945407210E+03    0.44964E-03   -0.12528E-03  6480   0.115E-01    0.193E-01
DAV:   6    -0.238945308595E+03    0.98615E-04   -0.76278E-04  6152   0.710E-02    0.675E-02
DAV:   7    -0.238945294000E+03    0.14595E-04   -0.12979E-04  6376   0.360E-02    0.352E-02
DAV:   8    -0.238945293606E+03    0.39411E-06   -0.40442E-05  5960   0.205E-02
   1 F= -.23894529E+03 E0= -.23894529E+03  d E =-.811241E-21
  in kB      84.83903    84.79698    84.81339     0.00008     0.00866    -0.00320
  external pressure =       84.82 kB  Pullay stress =        0.00 kB

S802 at 8.5 GPa, as DFT relaxed it:
Cm; a 6.445, b 19.416, c 9.465, α 90.0, β 90.9, γ 90.0
Be 4b 0.520 0.084 0.514
Be 4b 0.018 0.084 0.518
Be 4b 0.011 0.250 0.524
Si 4b 0.258 0.165 0.017
Se 2a 0.849 0.000 0.050
Cl 4b 0.262 0.247 0.143
Cl 4b 0.254 0.081 0.142
Cl 4b 0.769 0.083 0.642
Cl 4b 0.276 0.084 0.640
Cl 4b 0.014 0.168 0.397
Cl 4b 0.511 0.169 0.395
Cl 2a 0.066 0.000 0.858
Cl 4b 0.004 0.166 0.892
Cl 4b 0.263 0.251 0.649
Cl 4b 0.507 0.164 0.894
Cl 4b 0.745 0.096 0.162
Cl 2a 0.514 0.000 0.390
Cl 2a 0.016 0.000 0.393
Cl 2a 0.579 0.000 0.915
Be has 4 Cl at 1.99–2.01 Å; Si has 4 Cl at 2.00–2.01 Å; Se has 4 Cl at 2.14–2.31 Å.

VASP's OSZICAR for S802 at 8.5 GPa, and the stress from its OUTCAR, to which the script adds a correction for the finite basis (the Pulay stress):
       N       E                     dE             d eps       ncg     rms          rms(c)
DAV:   1    -0.238593625077E+03   -0.23859E+03   -0.61662E+00  5400   0.893E+00    0.485E+00
DAV:   2    -0.238569112253E+03    0.24513E-01   -0.18162E-01  5976   0.127E+00    0.303E+00
DAV:   3    -0.238566984314E+03    0.21279E-02   -0.59503E-02  5728   0.766E-01    0.563E-01
DAV:   4    -0.238567166159E+03   -0.18184E-03   -0.14069E-02  6048   0.368E-01    0.251E-01
DAV:   5    -0.238566999009E+03    0.16715E-03   -0.26723E-03  5968   0.138E-01    0.150E-01
DAV:   6    -0.238566955606E+03    0.43403E-04   -0.29904E-04  6120   0.498E-02    0.675E-02
DAV:   7    -0.238566912157E+03    0.43449E-04   -0.89612E-05  6336   0.453E-02    0.261E-02
DAV:   8    -0.238566912726E+03   -0.56981E-06   -0.94421E-05  6048   0.258E-02
   1 F= -.23856691E+03 E0= -.23856691E+03  d E =-.375195E-11
  in kB      82.30485    85.08913    84.97468     0.00000     0.00000     0.04855
  external pressure =       84.12 kB  Pullay stress =        0.00 kB

P1 at 8.5 GPa, as DFT relaxed it:
P1; a 6.452, b 10.039, c 10.506, α 67.3, β 74.4, γ 73.9
Be 0.821 0.236 0.503
Be 0.316 0.233 0.509
Be 0.661 0.571 0.501
Be 0.160 0.569 0.504
Be 0.982 0.898 0.504
Be 0.478 0.897 0.509
Si 0.648 0.564 0.007
Si 0.004 0.904 0.002
Se 0.271 0.199 0.002
Cl 0.217 0.868 0.127
Cl 0.112 0.779 0.880
Cl 0.614 0.773 0.878
Cl 0.597 0.278 0.385
Cl 0.709 0.362 0.626
Cl 0.872 0.024 0.625
Cl 0.108 0.279 0.381
Cl 0.495 0.185 0.128
Cl 0.955 0.199 0.169
Cl 0.525 0.101 0.846
Cl 0.980 0.117 0.878
Cl 0.446 0.613 0.378
Cl 0.527 0.686 0.633
Cl 0.203 0.359 0.630
Cl 0.949 0.614 0.377
Cl 0.360 0.522 0.129
Cl 0.856 0.530 0.132
Cl 0.757 0.436 0.887
Cl 0.257 0.433 0.884
Cl 0.763 0.939 0.384
Cl 0.364 0.021 0.631
Cl 0.029 0.688 0.632
Cl 0.269 0.941 0.382
Cl 0.718 0.863 0.124
Be has 4 Cl at 1.98–2.01 Å; Si has 4 Cl at 1.99–2.01 Å; Se has 4 Cl at 2.15–2.31 Å.

VASP's OSZICAR for P1 at 8.5 GPa, and the stress from its OUTCAR, to which the script adds a correction for the finite basis (the Pulay stress):
       N       E                     dE             d eps       ncg     rms          rms(c)
DAV:   1    -0.238590975377E+03   -0.23859E+03   -0.61896E+00  5728   0.896E+00    0.485E+00
DAV:   2    -0.238565038232E+03    0.25937E-01   -0.20198E-01  6256   0.134E+00    0.303E+00
DAV:   3    -0.238562119771E+03    0.29185E-02   -0.67620E-02  6136   0.820E-01    0.625E-01
DAV:   4    -0.238562168562E+03   -0.48791E-04   -0.17009E-02  6376   0.412E-01    0.275E-01
DAV:   5    -0.238562005855E+03    0.16271E-03   -0.38449E-03  6296   0.162E-01    0.159E-01
DAV:   6    -0.238561947407E+03    0.58447E-04   -0.28974E-04  6464   0.516E-02    0.732E-02
DAV:   7    -0.238561878496E+03    0.68912E-04   -0.10937E-04  6432   0.522E-02    0.285E-02
DAV:   8    -0.238561878408E+03    0.87335E-07   -0.11709E-04  6368   0.280E-02    0.247E-02
DAV:   9    -0.238561877395E+03    0.10137E-05   -0.15948E-05  3672   0.116E-02
   1 F= -.23856188E+03 E0= -.23856188E+03  d E =-.256676E-24
  in kB      82.15184    85.35334    85.45145     0.19254    -0.12166     0.09089
  external pressure =       84.32 kB  Pullay stress =        0.00 kB

SeCl4 at 8.5 GPa, as DFT relaxed it:
C2/c; a 14.847, b 9.203, c 13.307, α 90.0, β 116.7, γ 90.0
Se 8f 0.645 0.522 0.322
Se 8f 0.000 0.727 0.394
Cl 8f 0.751 0.513 0.501
Cl 8f 0.751 0.504 0.251
Cl 8f 0.629 0.760 0.311
Cl 8f 0.640 0.236 0.322
Cl 8f 0.500 0.515 0.384
Cl 8f 0.500 0.992 0.375
Cl 8f 0.877 0.744 0.440
Cl 8f 0.124 0.742 0.562
Se has 3 or 4 Cl at 2.17–2.61 Å (and the next at 2.63).

VASP's OSZICAR for SeCl4 at 8.5 GPa, and the stress from its OUTCAR, to which the script adds a correction for the finite basis (the Pulay stress):
       N       E                     dE             d eps       ncg     rms          rms(c)
DAV:   1    -0.312911430522E+03   -0.31291E+03   -0.67601E+00  3784   0.867E+00    0.444E+00
DAV:   2    -0.312859753513E+03    0.51677E-01   -0.15971E-01  4200   0.149E+00    0.254E+00
DAV:   3    -0.312871456526E+03   -0.11703E-01   -0.10857E-01  4168   0.804E-01    0.675E-01
DAV:   4    -0.312870330929E+03    0.11256E-02   -0.16846E-02  4008   0.454E-01    0.319E-01
DAV:   5    -0.312870583533E+03   -0.25260E-03   -0.31884E-03  4024   0.147E-01    0.122E-01
DAV:   6    -0.312870621860E+03   -0.38326E-04   -0.30451E-04  4488   0.457E-02    0.400E-02
DAV:   7    -0.312870627869E+03   -0.60099E-05   -0.34917E-05  2912   0.153E-02
   1 F= -.31287063E+03 E0= -.31287063E+03  d E =-.344999E-14
  in kB      84.92163    85.18714    84.19853    -0.00000     0.00000    -0.08666
  external pressure =       84.77 kB  Pullay stress =        0.00 kB

BeCl2 at 8.5 GPa, as DFT relaxed it:
I41/acd (origin choice 1); a 9.261, b 9.261, c 18.210, α 90.0, β 90.0, γ 90.0
Be 32g 0.126 0.618 0.188
Cl 16e 0.241 0.250 0.375
Cl 16d 0.500 0.000 0.377
Cl 32g 0.250 0.006 0.500
Be has 4 Cl at 1.98–1.99 Å.

VASP's OSZICAR for BeCl2 at 8.5 GPa, and the stress from its OUTCAR, to which the script adds a correction for the finite basis (the Pulay stress):
       N       E                     dE             d eps       ncg     rms          rms(c)
DAV:   1    -0.330375597709E+03   -0.33038E+03   -0.87001E+00  2384   0.876E+00    0.503E+00
DAV:   2    -0.330376609981E+03   -0.10123E-02   -0.13439E-01  2800   0.927E-01    0.269E+00
DAV:   3    -0.330373782396E+03    0.28276E-02   -0.39913E-02  2584   0.485E-01    0.692E-01
DAV:   4    -0.330375146751E+03   -0.13644E-02   -0.38297E-03  2888   0.157E-01    0.140E-01
DAV:   5    -0.330375016075E+03    0.13068E-03   -0.42912E-04  2696   0.458E-02    0.650E-02
DAV:   6    -0.330375024109E+03   -0.80343E-05   -0.13085E-04  2688   0.232E-02
   1 F= -.33037502E+03 E0= -.33037502E+03  d E =-.136838E-21
  in kB      84.61545    84.61545    84.97427     0.00000     0.00000    -0.00000
  external pressure =       84.74 kB  Pullay stress =        0.00 kB

SiCl4 at 8.5 GPa, as DFT relaxed it:
C2/c; a 10.318, b 4.646, c 9.236, α 90.0, β 116.7, γ 90.0
Si 4e 0.500 0.243 0.250
Cl 8f 0.373 0.489 0.311
Cl 8f 0.374 0.003 0.561
Si has 4 Cl at 2.00 Å.

VASP's OSZICAR for SiCl4 at 8.5 GPa, and the stress from its OUTCAR, to which the script adds a correction for the finite basis (the Pulay stress):
       N       E                     dE             d eps       ncg     rms          rms(c)
DAV:   1    -0.768563656910E+02   -0.76856E+02   -0.19208E+00  4562   0.833E+00    0.355E+00
DAV:   2    -0.768471275729E+02    0.92381E-02   -0.44447E-02  4968   0.101E+00    0.237E+00
DAV:   3    -0.768472188380E+02   -0.91265E-04   -0.18569E-02  5134   0.579E-01    0.129E-01
DAV:   4    -0.768469179053E+02    0.30093E-03   -0.14330E-03  5104   0.193E-01    0.977E-02
DAV:   5    -0.768469158803E+02    0.20250E-05   -0.22858E-04  5332   0.606E-02    0.518E-02
DAV:   6    -0.768469244301E+02   -0.85498E-05   -0.25015E-05  5272   0.236E-02    0.184E-02
DAV:   7    -0.768469244290E+02    0.11169E-08   -0.34002E-06  3841   0.118E-02
   1 F= -.76846924E+02 E0= -.76846924E+02  d E =-.963289E-15
  in kB      84.65594    84.62664    84.55139     0.00000    -0.00000     0.02101
  external pressure =       84.61 kB  Pullay stress =        0.00 kB
